# A shear to the peak of the stress for S5: MgAlAt5

Its self-consistent runs, the preliminary ones and those for corrections included. Energies and band edges depend on the cutoff and k-points, and different programs and functionals share no zero. A gap that is reported also takes in k-points off these meshes
| Program | Functional | Cutoff (eV) | Cell | Å³/atom | k-points | Energy (eV) | Band edges on its mesh (eV) | Pressure (GPa) | Largest force (eV/Å) |
| --- | --- | --- | --- | --- | --- | --- | --- | --- | --- |
| Our DFT code | r2scan+rvv10 | 500 | Mg4Al4At20 | 40.964 | 6 | −365139.06693 | 6.2523 8.0730 | 0.000 | 0.0008 |
| Our DFT code | r2scan+rvv10 | 500 | Mg4Al4At20 | 40.964 | 20 | −365139.07919 | 6.2521 8.0727 | −0.003 | 0.0029 |
| Our DFT code | r2scan+rvv10 | 500 | Mg4Al4At20 | 40.964 | 10 | −365139.07182 | 6.2527 8.0721 | −0.003 | 0.0005 |
| Our DFT code | r2scan+rvv10 | 500 | Mg4Al4At20 | 41.374 | 10 | −365139.06272 | 6.1204 7.9462 | −0.144 | 0.0014 |
| Our DFT code | r2scan+rvv10 | 500 | Mg4Al4At20 | 41.374 | 10 | −365139.06120 | 6.0887 7.9243 | −0.161 | 0.0005 |
| Our DFT code | r2scan+rvv10 | 500 | Mg4Al4At20 | 41.374 | 10 | −365139.06895 | 6.1372 7.9578 | −0.100 | 0.0013 |
| Our DFT code | r2scan+rvv10 | 500 | Mg4Al4At20 | 40.964 | 10 | −365139.06843 | 6.2562 8.0719 | −0.002 | 0.0013 |
| Our DFT code | r2scan+rvv10 | 500 | Mg4Al4At20 | 40.964 | 10 | −365139.07298 | 6.2486 8.0710 | −0.001 | 0.0004 |
| Our DFT code | r2scan+rvv10 | 500 | Mg4Al4At20 | 40.959 | 10 | −365139.07115 | 6.2549 8.0743 | 0.000 | 0.0018 |
| Our DFT code | r2scan+rvv10 | 500 | Mg4Al4At20 | 40.944 | 10 | −365139.02721 | 6.2675 8.0834 | 0.043 | 0.0009 |
| Our DFT code | r2scan+rvv10 | 500 | Mg4Al4At20 | 41.111 | 10 | −365139.03036 | 6.2139 8.0332 | −0.004 | 0.0020 |
| Our DFT code | r2scan+rvv10 | 500 | Mg4Al4At20 | 41.099 | 10 | −365139.03087 | 6.2168 8.0361 | −0.000 | 0.0023 |
| Our DFT code | r2scan+rvv10 | 500 | Mg4Al4At20 | 41.284 | 10 | −365138.93327 | 6.1753 7.9857 | 0.031 | 0.0013 |
| Our DFT code | r2scan+rvv10 | 500 | Mg4Al4At20 | 41.472 | 10 | −365138.94276 | 6.1187 7.9318 | −0.011 | 0.0003 |
| Our DFT code | r2scan+rvv10 | 500 | Mg4Al4At20 | 41.468 | 10 | −365138.94496 | 6.1173 7.9310 | −0.012 | 0.0013 |
| Our DFT code | r2scan+rvv10 | 500 | Mg4Al4At20 | 41.421 | 10 | −365138.94495 | 6.1296 7.9428 | −0.003 | 0.0021 |
| Our DFT code | r2scan+rvv10 | 500 | Mg4Al4At20 | 41.401 | 10 | −365138.94631 | 6.1353 7.9486 | 0.001 | 0.0018 |
| Our DFT code | r2scan+rvv10 | 500 | Mg4Al4At20 | 41.405 | 10 | −365138.94604 | 6.1342 7.9469 | −0.000 | 0.0023 |
| Our DFT code | r2scan+rvv10 | 500 | Mg4Al4At20 | 41.029 | 10 | −365139.05389 | 6.2350 8.0550 | −0.005 | 0.0008 |
| Our DFT code | r2scan+rvv10 | 500 | Mg4Al4At20 | 41.004 | 10 | −365139.05497 | 6.2428 8.0620 | 0.000 | 0.0015 |
| Our DFT code | r2scan+rvv10 | 500 | Mg4Al4At20 | 41.191 | 10 | −365138.98302 | 6.1953 8.0109 | 0.013 | 0.0005 |
| Our DFT code | r2scan+rvv10 | 500 | Mg4Al4At20 | 41.265 | 10 | −365138.98374 | 6.1734 7.9898 | −0.002 | 0.0008 |
| Our DFT code | r2scan+rvv10 | 500 | Mg4Al4At20 | 41.262 | 10 | −365138.98396 | 6.1741 7.9902 | −0.002 | 0.0016 |
| Our DFT code | r2scan+rvv10 | 500 | Mg4Al4At20 | 41.254 | 10 | −365138.98426 | 6.1758 7.9922 | −0.001 | 0.0014 |
| Our DFT code | r2scan+rvv10 | 500 | Mg4Al4At20 | 41.176 | 10 | −365139.00966 | 6.1962 8.0142 | −0.002 | 0.0007 |
| Our DFT code | r2scan+rvv10 | 500 | Mg4Al4At20 | 41.331 | 10 | −365138.96087 | 6.1562 7.9704 | 0.001 | 0.0017 |
| Our DFT code | r2scan+rvv10 | 500 | Mg4Al4At20 | 41.314 | 10 | −365138.96106 | 6.1581 7.9742 | 0.006 | 0.0022 |
| Our DFT code | r2scan+rvv10 | 500 | Mg4Al4At20 | 41.345 | 10 | −365138.96191 | 6.1496 7.9654 | −0.001 | 0.0022 |
| Our DFT code | r2scan+rvv10 | 500 | Mg4Al4At20 | 41.352 | 10 | −365138.96122 | 6.1495 7.9642 | −0.004 | 0.0022 |
| Our DFT code | r2scan+rvv10 | 500 | Mg4Al4At20 | 41.343 | 10 | −365138.96190 | 6.1512 7.9663 | −0.001 | 0.0009 |
